# A search under pressure: AgB3PbF12

DFT here is VASP in r²SCAN+rVV10.

S26 at 5 GPa, as DFT relaxed it:
C2/c; a 7.151, b 17.074, c 6.640, α 90.0, β 116.1, γ 90.0
Ag 4e 0.000 0.969 0.250
B 4e 0.000 0.533 0.250
B 4e 0.500 0.643 0.250
B 4e 0.000 0.790 0.250
Pb 4e 0.500 0.838 0.250
F 8f 0.459 0.755 0.564
F 8f 0.510 0.920 0.584
F 8f 0.172 0.809 0.868
F 8f 0.677 0.984 0.342
F 8f 0.830 0.841 0.208
F 8f 0.043 0.904 0.605
Ag has 10 F at 2.44–2.79 Å; B has 4 F at 1.37–1.42 Å; Pb has 12 F at 2.50–2.75 Å.

VASP's OSZICAR for S26 at 5 GPa, and the stress from its OUTCAR, to which the script adds a correction for the finite basis (the Pulay stress):
       N       E                     dE             d eps       ncg     rms          rms(c)
DAV:   1    -0.355658538089E+03   -0.35566E+03   -0.63833E+00 12340   0.182E+01    0.201E+00
DAV:   2    -0.355606499074E+03    0.52039E-01   -0.61308E-01 13950   0.616E+00    0.113E+00
DAV:   3    -0.355594831714E+03    0.11667E-01   -0.13136E-01 14240   0.225E+00    0.420E-01
DAV:   4    -0.355594999432E+03   -0.16772E-03   -0.14417E-02 13600   0.877E-01    0.183E-01
DAV:   5    -0.355594819236E+03    0.18020E-03   -0.20754E-03 14440   0.291E-01    0.513E-02
DAV:   6    -0.355594835102E+03   -0.15865E-04   -0.58280E-04 14130   0.191E-01    0.230E-02
DAV:   7    -0.355594833179E+03    0.19223E-05   -0.66706E-05 11020   0.625E-02
   1 F= -.35559483E+03 E0= -.35559483E+03  d E =-.709961-153
  in kB      45.41901    45.72816    44.96340    -0.00000     0.00000    -0.15937
  external pressure =       45.37 kB  Pullay stress =        0.00 kB

S10 at 5 GPa, as DFT relaxed it:
P-1; a 6.307, b 7.225, c 8.884, α 96.8, β 110.6, γ 101.5
Ag 2i 0.695 0.073 0.383
B 2i 0.243 0.420 0.606
B 2i 0.123 0.900 0.248
B 2i 0.640 0.244 0.037
Pb 2i 0.202 0.412 0.213
F 2i 0.927 0.535 0.345
F 2i 0.016 0.082 0.663
F 2i 0.523 0.716 0.903
F 2i 0.541 0.111 0.894
F 2i 0.289 0.802 0.332
F 2i 0.371 0.588 0.572
F 2i 0.190 0.822 0.844
F 2i 0.854 0.720 0.538
F 2i 0.746 0.916 0.749
F 2i 0.770 0.420 0.017
F 2i 0.402 0.357 0.727
F 2i 0.991 0.802 0.089
Ag has 9 F at 2.42–2.75 Å; B has 4 F at 1.36–1.43 Å; Pb has 11 F at 2.50–2.76 Å.

VASP's OSZICAR for S10 at 5 GPa, and the stress from its OUTCAR, to which the script adds a correction for the finite basis (the Pulay stress):
       N       E                     dE             d eps       ncg     rms          rms(c)
DAV:   1    -0.355464194170E+03   -0.35546E+03   -0.63194E+00 12660   0.181E+01    0.209E+00
DAV:   2    -0.355402564907E+03    0.61629E-01   -0.64667E-01 14530   0.645E+00    0.115E+00
DAV:   3    -0.355389414646E+03    0.13150E-01   -0.14193E-01 14610   0.238E+00    0.441E-01
DAV:   4    -0.355389645936E+03   -0.23129E-03   -0.16534E-02 14310   0.942E-01    0.194E-01
DAV:   5    -0.355389423095E+03    0.22284E-03   -0.23894E-03 14320   0.303E-01    0.529E-02
DAV:   6    -0.355389450598E+03   -0.27503E-04   -0.66515E-04 14840   0.205E-01    0.242E-02
DAV:   7    -0.355389452463E+03   -0.18646E-05   -0.59713E-05 10650   0.573E-02
   1 F= -.35538945E+03 E0= -.35538945E+03  d E =-.196312E-51
  in kB      45.97265    45.72498    45.81855    -0.09828     0.01579    -0.04285
  external pressure =       45.84 kB  Pullay stress =        0.00 kB

P1 at 5 GPa, as DFT relaxed it:
P-1; a 6.331, b 7.182, c 8.906, α 98.1, β 110.1, γ 100.2
Ag 2i 0.204 0.083 0.377
B 2i 0.751 0.418 0.594
B 2i 0.884 0.751 0.964
B 2i 0.382 0.103 0.758
Pb 2i 0.685 0.419 0.205
F 2i 0.472 0.262 0.894
F 2i 0.656 0.274 0.450
F 2i 0.975 0.883 0.110
F 2i 0.459 0.906 0.315
F 2i 0.678 0.064 0.191
F 2i 0.084 0.641 0.288
F 2i 0.951 0.268 0.103
F 2i 0.299 0.190 0.148
F 2i 0.579 0.458 0.647
F 2i 0.217 0.433 0.019
F 2i 0.182 0.138 0.643
F 2i 0.865 0.588 0.560
Ag has 8 F at 2.39–2.82 Å; B has 4 F at 1.36–1.43 Å; Pb has 12 F at 2.50–2.95 Å.

VASP's OSZICAR for P1 at 5 GPa, and the stress from its OUTCAR, to which the script adds a correction for the finite basis (the Pulay stress):
       N       E                     dE             d eps       ncg     rms          rms(c)
DAV:   1    -0.355455008873E+03   -0.35546E+03   -0.63403E+00 12750   0.181E+01    0.205E+00
DAV:   2    -0.355397674353E+03    0.57335E-01   -0.60633E-01 14580   0.619E+00    0.113E+00
DAV:   3    -0.355386243544E+03    0.11431E-01   -0.13449E-01 14800   0.221E+00    0.419E-01
DAV:   4    -0.355386604019E+03   -0.36048E-03   -0.14756E-02 14210   0.879E-01    0.178E-01
DAV:   5    -0.355386457705E+03    0.14631E-03   -0.21372E-03 14770   0.288E-01    0.516E-02
DAV:   6    -0.355386480014E+03   -0.22308E-04   -0.57087E-04 14850   0.189E-01    0.226E-02
DAV:   7    -0.355386482301E+03   -0.22867E-05   -0.50693E-05 10080   0.559E-02
   1 F= -.35538648E+03 E0= -.35538648E+03  d E =-.297077E-86
  in kB      44.48213    44.59925    44.96668    -0.27293     0.04381    -0.47364
  external pressure =       44.68 kB  Pullay stress =        0.00 kB

AgBF4 at 5 GPa, as DFT relaxed it:
Pnma; a 7.758, b 5.053, c 6.451, α 90.0, β 90.0, γ 90.0
Ag 4c 0.678 0.750 0.175
B 4c 0.926 0.250 0.188
F 4c 0.575 0.250 0.430
F 4c 0.280 0.250 0.437
F 8d 0.422 0.026 0.184
Ag has 10 F at 2.42–2.74 Å; B has 4 F at 1.39–1.40 Å.

VASP's OSZICAR for AgBF4 at 5 GPa, and the stress from its OUTCAR, to which the script adds a correction for the finite basis (the Pulay stress):
       N       E                     dE             d eps       ncg     rms          rms(c)
DAV:   1    -0.209587223754E+03   -0.20959E+03   -0.47241E+00  6480   0.167E+01    0.185E+00
DAV:   2    -0.209547224885E+03    0.39999E-01   -0.24961E-01  7320   0.455E+00    0.103E+00
DAV:   3    -0.209543438607E+03    0.37863E-02   -0.58578E-02  7240   0.134E+00    0.408E-01
DAV:   4    -0.209543445817E+03   -0.72107E-05   -0.81945E-03  7170   0.864E-01    0.157E-01
DAV:   5    -0.209543178261E+03    0.26756E-03   -0.10511E-03  7470   0.216E-01    0.324E-02
DAV:   6    -0.209543215191E+03   -0.36930E-04   -0.16470E-04  7020   0.110E-01    0.204E-02
DAV:   7    -0.209543214175E+03    0.10165E-05   -0.55735E-06  3720   0.335E-02
   1 F= -.20954321E+03 E0= -.20954321E+03  d E =-.111824E-12
  in kB      41.32872    42.88893    41.74845     0.00000    -0.00000     0.00000
  external pressure =       41.99 kB  Pullay stress =        0.00 kB

B2PbF8 at 5 GPa, as DFT relaxed it:
Fddd (origin choice 1); a 6.605, b 10.815, c 13.156, α 90.0, β 90.0, γ 90.0
B 16f 0.250 0.555 0.250
Pb 8a 0.000 0.000 0.000
F 32h 0.417 0.874 0.230
F 32h 0.963 0.725 0.416
B has 4 F at 1.37–1.42 Å; Pb has 12 F at 2.59–2.68 Å.

VASP's OSZICAR for B2PbF8 at 5 GPa, and the stress from its OUTCAR, to which the script adds a correction for the finite basis (the Pulay stress):
       N       E                     dE             d eps       ncg     rms          rms(c)
DAV:   1    -0.251250092720E+03   -0.25125E+03   -0.38024E+00  9081   0.202E+01    0.131E+00
DAV:   2    -0.251267521550E+03   -0.17429E-01   -0.40880E-01 12258   0.528E+00    0.739E-01
DAV:   3    -0.251263519021E+03    0.40025E-02   -0.37577E-02 10521   0.131E+00    0.295E-01
DAV:   4    -0.251264474869E+03   -0.95585E-03   -0.33450E-03 12204   0.496E-01    0.172E-01
DAV:   5    -0.251264280186E+03    0.19468E-03   -0.19257E-03 11529   0.429E-01    0.400E-02
DAV:   6    -0.251264275785E+03    0.44010E-05   -0.16819E-04 11988   0.133E-01    0.160E-02
DAV:   7    -0.251264279134E+03   -0.33495E-05   -0.12439E-05  6246   0.325E-02
   1 F= -.25126428E+03 E0= -.25126428E+03  d E =-.131832E-74
  in kB      46.30670    46.29104    46.40103    -0.00000    -0.00000    -0.00000
  external pressure =       46.33 kB  Pullay stress =        0.00 kB
